# The study of self-trapping for O1: Sr4Cu8Si5Se3O24

Its other runs
| Program | Run | Functional | Cutoff or basis | Atoms | k-mesh | Energy (eV) | Levels round the gap (eV) |
| --- | --- | --- | --- | --- | --- | --- | --- |
| VASP | supercell | pbesol | 300 eV | 88 | one point | −570.59326 | 3.726 3.728 5.686 5.718 |
| VASP | supercell | r2scan+rvv10 | 420 eV | 88 | one point | −907.97032 | 3.468 3.477 5.680 5.706 |
| VASP | supercell distorted for a carrier | pbesol | 300 eV | 88 | one point | −570.15799 | 4.027 4.651 5.653 5.761 |
| VASP | supercell distorted for a carrier | pbesol | 300 eV | 88 | one point | −569.88489 | 4.086 5.096 5.719 5.800 |
| VASP | supercell distorted for a carrier | pbesol | 300 eV | 88 | one point | −570.29162 | 3.921 4.225 5.651 5.698 |
| VASP | supercell distorted for a carrier | pbesol | 300 eV | 88 | one point | −570.28947 | 4.023 4.224 5.648 5.692 |
| VASP | supercell distorted for a carrier | pbesol | 300 eV | 88 | one point | −569.89147 | 4.081 5.091 5.717 5.793 |
| VASP | supercell distorted for a carrier | pbesol | 300 eV | 88 | one point | −569.90488 | 4.078 5.074 5.713 5.798 |
| VASP | supercell distorted for a carrier | pbesol | 300 eV | 88 | one point | −570.10072 | 4.075 4.711 5.643 5.771 |
| VASP | supercell distorted for a carrier | pbesol | 300 eV | 88 | one point | −569.88122 | 4.082 5.100 5.716 5.799 |
| VASP | supercell distorted for a carrier | r2scan+rvv10 | 420 eV | 88 | one point | −907.23242 | 3.967 4.967 5.688 5.803 |
| VASP | supercell distorted for a carrier | r2scan+rvv10 | 420 eV | 88 | one point | −907.43218 | 3.819 4.496 5.622 5.744 |
| VASP | supercell | pbesol | 300 eV | 88 | one point | −570.58716 | 3.723 3.741 5.687 5.721 |
| VASP | supercell | pbesol | 300 eV | 88 | one point | −570.59126 | 3.721 3.731 5.685 5.718 |
